# Powder patterns and thermal motion: CeV3SbF20, polymorph S17

DFT here is VASP in r²SCAN+rVV10.

The nominal charges in CeV3SbF20 are Ce +3, V +4, Sb +5 and F -1.

Conventional cell of polymorph S17 at 300 K, from DFT's static cell and the learned potential's expansion by zero-point and thermal motion together
| Space group | a (Å) | b | c | α (°) | β | γ |
| --- | --- | --- | --- | --- | --- | --- |
| Cc | 19.453 | 5.403 | 15.747 | 90.0 | 123.0 | 90.0 |

Its highest X-ray peaks from 2θ = 3.1° to 70°, simulated for a wavelength of 1.5406 Å and lines 0.12° wide, each given by the reflection that adds the most at its top, and how far the learned potential's own cell would shift that
| h k l | d (Å) | 2θ (°) | Peak's height (highest = 100) | Shift in 2θ (°) |
| --- | --- | --- | --- | --- |
| 2 0 −2 | 7.509 | 11.78 | 25 | −0.03 |
| 1 1 −1 | 5.084 | 17.43 | 44 | −0.11 |
| 2 0 2 | 4.143 | 21.43 | 65 | −0.45 |
| 3 1 −3 | 3.672 | 24.22 | 100 | −0.11 |
| 3 1 1 | 3.351 | 26.58 | 37 | −0.49 |
| 6 0 −4 | 3.077 | 29.00 | 22 | −0.27 |

Mean square displacements in S17 at 300 K, in the learned potential (Å²)
| F | V | Sb | Ce |
| --- | --- | --- | --- |
| 0.0453 | 0.0175 | 0.0286 | 0.0236 |

Limits and warnings
Texture, absorption, anomalous scattering and diffuse scattering are left out.
The neutron pattern is the nuclei's alone, with no magnetic lines.
With the force constants interpolated between the supercell's own wave vectors, S17 has imaginary modes down to 0.49i THz, which are left out of any sum that meets them. At q = (1/2, −1/2, 1/2) in the conventional cell's reciprocal axes, interpolation gives 0.49i THz, and a supercell that holds that wave vector gives 0.39i THz. So the structure may distort when cold, and values that hang on the lowest modes are unsure.
In S17 56% of the rms force at 600 K isn't harmonic, so its values at that temperature and above are rough.
For F in S17 41% of the rms force isn't harmonic at 300 K, so that element's motion is rough from there.
No separate long-range electric term is added to the phonons, so the splitting of longitudinal from transverse optical modes is missing at Γ and rough near it.


DFT did not finish relaxing S17, so its peaks' angles, and their shifts in the learned potential's cell, are for a cell that isn't
  at DFT's minimum.